# Phonons of S1031 in DFT: YMnCNO3

Calculated with VASP (r²SCAN+rVV10) and phonopy.

## The displacements

| Run | Atom | Displacement (Å) | Energy above the undisplaced cell (meV) | Restoring force over displacement (eV/Å²) | Electronic steps |
| --- | --- | --- | --- | --- | --- |
| 1 | C 1 | −0.0112 −0.0166 0.0000 | 8.22 | 40.704 | 23 |
| 2 | C 1 | −0.0112 0.0166 0.0000 | 7.84 | 38.165 | 23 |
| 3 | C 1 | 0.0000 0.0000 −0.0200 | 11.41 | 57.295 | 23 |
| 4 | N 9 | −0.0112 −0.0166 0.0000 | 3.96 | 21.244 | 23 |
| 5 | N 9 | −0.0112 0.0166 0.0000 | 3.76 | 17.681 | 23 |
| 6 | N 9 | 0.0000 0.0000 −0.0200 | 9.66 | 47.108 | 23 |
| 7 | O 17 | −0.0112 −0.0166 0.0000 | 2.36 | 10.900 | 23 |
| 8 | O 17 | −0.0112 0.0166 0.0000 | 5.55 | 26.765 | 23 |
| 9 | O 17 | 0.0000 0.0000 −0.0200 | 3.78 | 19.955 | 23 |
| 10 | O 25 | −0.0112 −0.0166 0.0000 | 5.19 | 24.809 | 23 |
| 11 | O 25 | −0.0112 0.0166 0.0000 | 2.95 | 13.222 | 23 |
| 12 | O 25 | 0.0000 0.0000 −0.0200 | 2.74 | 14.171 | 23 |
| 13 | O 33 | −0.0112 −0.0166 0.0000 | 2.07 | 10.588 | 23 |
| 14 | O 33 | −0.0112 0.0166 0.0000 | 1.82 | 8.717 | 23 |
| 15 | O 33 | 0.0000 0.0000 −0.0200 | 2.58 | 11.723 | 23 |
| 16 | Mn 41 | −0.0112 −0.0166 0.0000 | 1.96 | 10.289 | 23 |
| 17 | Mn 41 | −0.0112 0.0166 0.0000 | 1.69 | 7.661 | 23 |
| 18 | Mn 41 | 0.0000 0.0000 −0.0200 | 2.60 | 11.586 | 23 |
| 19 | Y 49 | −0.0112 −0.0166 0.0000 | 2.70 | 13.235 | 23 |
| 20 | Y 49 | −0.0112 0.0166 0.0000 | 2.44 | 11.921 | 23 |
| 21 | Y 49 | 0.0000 0.0000 −0.0200 | 2.56 | 12.304 | 23 |
| 22 | C 1 | 0.0112 0.0166 0.0000 | 7.96 | 39.622 | 23 |
| 23 | C 1 | 0.0112 −0.0166 0.0000 | 7.88 | 39.803 | 23 |
| 24 | C 1 | 0.0000 0.0000 0.0200 | 12.13 | 59.857 | 23 |
| 25 | N 9 | 0.0112 0.0166 0.0000 | 4.68 | 21.357 | 23 |
| 26 | N 9 | 0.0112 −0.0166 0.0000 | 3.48 | 17.922 | 23 |
| 27 | N 9 | 0.0000 0.0000 0.0200 | 8.57 | 43.513 | 23 |
| 28 | O 17 | 0.0112 0.0166 0.0000 | 2.17 | 11.202 | 23 |
| 29 | O 17 | 0.0112 −0.0166 0.0000 | 5.06 | 25.714 | 23 |
| 30 | O 17 | 0.0000 0.0000 0.0200 | 4.38 | 20.297 | 23 |
| 31 | O 25 | 0.0112 0.0166 0.0000 | 4.69 | 23.992 | 23 |
| 32 | O 25 | 0.0112 −0.0166 0.0000 | 2.49 | 13.407 | 23 |
| 33 | O 25 | 0.0000 0.0000 0.0200 | 3.07 | 14.342 | 23 |
| 34 | O 33 | 0.0112 0.0166 0.0000 | 2.26 | 10.460 | 23 |
| 35 | O 33 | 0.0112 −0.0166 0.0000 | 1.82 | 8.904 | 23 |
| 36 | O 33 | 0.0000 0.0000 0.0200 | 2.25 | 11.768 | 23 |
| 37 | Mn 41 | 0.0112 0.0166 0.0000 | 2.17 | 9.691 | 23 |
| 38 | Mn 41 | 0.0112 −0.0166 0.0000 | 1.67 | 8.507 | 23 |
| 39 | Mn 41 | 0.0000 0.0000 0.0200 | 2.16 | 11.654 | 23 |
| 40 | Y 49 | 0.0112 0.0166 0.0000 | 2.70 | 13.215 | 23 |
| 41 | Y 49 | 0.0112 −0.0166 0.0000 | 2.45 | 11.946 | 23 |
| 42 | Y 49 | 0.0000 0.0000 0.0200 | 2.46 | 12.260 | 23 |

## The run that the report quotes

```
DAV:  17    -0.692501462233E+03   -0.10347E-03   -0.43492E-03 17528   0.343E-01    0.227E-01
DAV:  18    -0.692501381830E+03    0.80404E-04   -0.12538E-03 17496   0.213E-01    0.146E-01
DAV:  19    -0.692501360211E+03    0.21618E-04   -0.42272E-04 16824   0.135E-01    0.428E-02
DAV:  20    -0.692501357533E+03    0.26784E-05   -0.13339E-04 14856   0.488E-02    0.251E-02
DAV:  21    -0.692501353277E+03    0.42560E-05   -0.51048E-05 13104   0.355E-02    0.656E-03
DAV:  22    -0.692501360155E+03   -0.68779E-05   -0.15376E-05  9888   0.260E-02    0.281E-03
DAV:  23    -0.692501360773E+03   -0.61848E-06   -0.58322E-06  8728   0.173E-02
   1 F= -.69250136E+03 E0= -.69250136E+03  d E =-.983224E-90  mag=    40.0000
```

```
  FREE ENERGIE OF THE ION-ELECTRON SYSTEM (eV)
  ---------------------------------------------------
  free  energy   TOTEN  =      -692.50136077 eV

  energy  without entropy=     -692.50136077  energy(sigma->0) =     -692.50136077
 POSITION                                       TOTAL-FORCE (eV/Angst)
 -----------------------------------------------------------------------------------
     -2.45286     -0.24331     -7.52053        -0.057781     -0.434542     -1.208731
     -7.22370     -0.24331     -7.54053         0.005689     -0.013317     -0.030954
     -7.08881      3.28237     -5.84601        -0.007861     -0.001481      0.005463
     -2.31797      3.28237     -5.84601        -0.006594      0.008797      0.005423
     -4.70339     -6.80805     -3.07835        -0.000439     -0.007410      0.002823
     -4.70339      0.24331     -3.07835        -0.014315     -0.006244      0.000124
     -4.83828      3.76900     -1.38383        -0.000559      0.005551      0.017634
     -4.83828     -3.28237     -1.38383         0.012248      0.005469      0.017624
     -4.85387      6.61710     -1.98312        -0.006116     -0.012619      0.004321
     -4.85387     -0.43427     -1.98312        -0.009888     -0.011918      0.006039
     -2.46845     -3.09142     -6.94124        -0.008872      0.009434     -0.005500
     -7.23929     -3.09142     -6.94124        -0.008071      0.008774     -0.013522
     -7.07322      0.43427     -6.44529         0.008604      0.022361      0.028230
     -2.30239      0.43427     -6.44529         0.082643      0.336659      0.665397
     -4.68780     -3.95995     -2.47906         0.007825     -0.014679     -0.022462
     -4.68780      3.09142     -2.47906         0.009984     -0.015316     -0.022758
     -1.43845     -0.69745     -8.27423        -0.092422      0.059388      0.231091
     -6.20928     -0.69745     -8.27423        -0.000787     -0.002433     -0.008146
     -3.33239     -4.22313     -5.11231        -0.014003     -0.008544      0.012522
     -3.33239      2.82823     -5.11231        -0.011453     -0.013505      0.008408
     -5.71781      0.69745     -3.81205        -0.010020      0.005912     -0.017377
     -0.94697      0.69745     -3.81205        -0.019392      0.003536     -0.024723
     -3.82386     -2.82823     -0.65013         0.003751     -0.003999      0.006805
     -3.82386      4.22313     -0.65013         0.013226      0.001002      0.010328
     -8.29248      0.50979     -3.60958         0.018515      0.001612     -0.012547
     -3.52164      0.50979     -3.60958         0.027030     -0.001441     -0.020510
     -6.02003      4.03547     -0.85260        -0.012114     -0.009723      0.000714
     -6.02003     -3.01589     -0.85260        -0.019764     -0.001855      0.006039
     -3.63461     -0.50979     -8.07176         0.086593      0.034865      0.205284
     -8.40545     -0.50979     -8.07176        -0.003012      0.006238      0.002675
     -5.90706      3.01589     -5.31478         0.021773     -0.002479      0.009083
     -5.90706     -4.03547     -5.31478         0.018935     -0.007114      0.006380
     -2.46962     -2.21559     -3.38805        -0.000702     -0.001154     -0.008971
     -7.24046     -2.21559     -3.38805        -0.003178     -0.003503      0.004126
     -7.07205      1.31009     -1.07413         0.002413     -0.002675     -0.010625
     -2.30121      1.31009     -1.07413         0.001151      0.016092     -0.018035
     -4.68663     -4.83578     -7.85023        -0.003138      0.000376      0.022160
     -4.68663      2.21559     -7.85023         0.009402      0.003834      0.021326
     -4.85504      5.74127     -5.53630        -0.018437      0.016995     -0.004955
     -4.85504     -1.31009     -5.53630         0.006340      0.010357     -0.001622
     -2.13381     -0.87628     -4.83918         0.002644     -0.038065      0.065060
     -6.90464     -0.87628     -4.83918        -0.004994     -0.009587      0.010639
     -4.51923     -2.64940     -4.08518        -0.005503      0.009064     -0.003605
     -4.51923      4.40196     -4.08518        -0.004919      0.008662     -0.002043
     -5.02245      0.87628     -0.37700         0.021298     -0.002075      0.019593
     -5.02245     -6.17508     -0.37700        -0.018950     -0.013929      0.021093
     -7.40786      2.64940     -8.54736         0.005744     -0.006433     -0.011819
     -2.63703      2.64940     -8.54736         0.002857     -0.009174     -0.028928
     -4.64359     -6.04853     -5.95323         0.040110      0.005358     -0.001826
     -4.64359      1.00284     -5.95323        -0.047656      0.006705     -0.002762
     -7.02901      2.52284     -2.97112         0.000695     -0.001023      0.004406
     -2.25817      2.52284     -2.97112         0.000942     -0.001189      0.012832
     -2.51267     -1.00284     -1.49105         0.005407      0.021599      0.083386
     -7.28350     -1.00284     -1.49105        -0.000983      0.001257      0.007362
     -4.89808      4.52852     -7.43330        -0.020371      0.024306     -0.024690
     -4.89808     -2.52284     -7.43330         0.016476      0.023223     -0.017272
 -----------------------------------------------------------------------------------
    total drift:                               -0.000197     -0.001116      0.000014
```

## Frequencies at the wave vectors that the supercell holds, in THz

(0.500, 0.500, 0.000): 2.71 2.71 2.76 2.76 2.93 2.93 3.37 3.37 4.11 4.11 4.21 4.21 4.69 4.69 4.88 4.88 5.30 5.30 5.64 5.64 5.70 5.70 5.81 5.81 6.99 6.99 7.26 7.26 7.61 7.61 7.88 7.88 8.52 8.52 8.68 8.68 8.73 8.73 8.82 8.82 9.67 9.67 9.70 9.70 10.73 10.73 11.00 11.00 12.32 12.32 12.91 12.91 13.12 13.12 13.83 13.83 15.03 15.03 15.05 15.05 20.69 20.69 20.69 20.69 21.64 21.64 21.66 21.66 24.13 24.13 24.16 24.16 30.51 30.51 30.56 30.56 37.90 37.90 37.98 37.98 44.60 44.60 44.72 44.72

Further known sources of error: the phonons' missing dipole–dipole term.
